# Phonons of TiO2 in DFT: TiXeO3

Calculated with VASP (r²SCAN+rVV10) and phonopy.

## The displacements

| Run | Atom | Displacement (Å) | Energy above the undisplaced cell (meV) | Restoring force over displacement (eV/Å²) | Electronic steps |
| --- | --- | --- | --- | --- | --- |
| 1 | O 1 | −0.0171 −0.0104 0.0000 | 2.94 | 17.430 | 12 |
| 2 | O 1 | −0.0171 0.0104 0.0000 | 1.37 | 9.100 | 12 |
| 3 | O 1 | 0.0000 0.0098 −0.0174 | 2.06 | 12.518 | 12 |
| 4 | Ti 65 | −0.0171 −0.0104 0.0000 | 3.64 | 18.953 | 12 |
| 5 | Ti 65 | 0.0000 0.0098 −0.0174 | 3.72 | 20.233 | 12 |
| 6 | O 1 | 0.0171 0.0104 0.0000 | 3.63 | 17.935 | 12 |
| 7 | O 1 | 0.0171 −0.0104 0.0000 | 1.75 | 8.994 | 12 |
| 8 | O 1 | 0.0000 −0.0098 0.0174 | 2.39 | 12.256 | 12 |
| 9 | Ti 65 | 0.0171 0.0104 0.0000 | 3.63 | 19.957 | 12 |
| 10 | Ti 65 | 0.0000 −0.0098 0.0174 | 3.83 | 20.073 | 12 |

## The run that the report quotes

```
DAV:   6    -0.117149902244E+04   -0.28505E-02   -0.31192E-02  1696   0.653E-01    0.163E-01
DAV:   7    -0.117149917819E+04   -0.15575E-03   -0.40400E-03  1816   0.294E-01    0.158E-01
DAV:   8    -0.117149890450E+04    0.27369E-03   -0.72414E-04  1560   0.122E-01    0.997E-02
DAV:   9    -0.117149878244E+04    0.12207E-03   -0.47847E-04  1664   0.672E-02    0.354E-02
DAV:  10    -0.117149875899E+04    0.23444E-04   -0.91607E-05  1344   0.390E-02    0.164E-02
DAV:  11    -0.117149875239E+04    0.65972E-05   -0.77600E-05  1424   0.310E-02    0.753E-03
DAV:  12    -0.117149875418E+04   -0.17882E-05   -0.84862E-06   816   0.198E-02
   1 F= -.11714988E+04 E0= -.11714988E+04  d E =-.266918E-22
```

```
  FREE ENERGIE OF THE ION-ELECTRON SYSTEM (eV)
  ---------------------------------------------------
  free  energy   TOTEN  =     -1171.49875418 eV

  energy  without entropy=    -1171.49875418  energy(sigma->0) =    -1171.49875418
 POSITION                                       TOTAL-FORCE (eV/Angst)
 -----------------------------------------------------------------------------------
    -10.29694      3.39457     -4.49075        -0.011320      0.003020      0.002445
    -14.83151      3.39457     -4.49075         0.004541      0.003264      0.001035
    -10.29694     -2.10261     -4.49075        -0.012466     -0.008475     -0.005874
     -5.76236      3.39457     -4.49075        -0.017300     -0.007409     -0.013023
    -10.29694      3.39457     -9.37601        -0.015205     -0.007873     -0.014620
    -14.83151      3.39457     -9.37601        -0.016055     -0.006958     -0.016678
    -10.29694      8.89174     -9.37601        -0.019785      0.044657     -0.058904
     -5.76236      3.39457     -9.37601        -0.024953     -0.004781     -0.018639
     -3.49507     -0.64598     -0.39450        -0.008298      0.013303     -0.013430
     -8.02965     -0.64598     -0.39450        -0.012148      0.004026      0.010733
    -12.56423     -0.64598     -0.39450        -0.009976     -0.007240      0.011921
     -8.02965      4.85120     -0.39450        -0.008155      0.014186     -0.012057
    -12.56423      4.85120     -5.27976        -0.017429      0.000614      0.031793
     -8.02965     -0.64598     -5.27976        -0.013974      0.005913      0.017501
     -3.49507      4.85120     -5.27976        -0.018975      0.008686      0.018136
     -8.02965      4.85120     -5.27976        -0.029001      0.003171      0.036042
    -10.10865      4.85120     -2.04813         0.067661      0.088544     -0.068810
     -5.57408     -0.64598     -2.04813         0.028605      0.005716     -0.029449
    -10.10865     -0.64598     -2.04813         0.016996      0.005411     -0.016600
    -14.64323     -0.64598     -2.04813         0.009781     -0.004285     -0.019174
    -10.10865      4.85120     -6.93338         0.011400      0.002069     -0.005557
    -14.64323      4.85120     -6.93338         0.015386      0.005446     -0.007609
    -10.10865     -0.64598     -6.93338         0.011173      0.012493      0.005238
     -5.57408      4.85120     -6.93338         0.009647      0.006598     -0.005897
    -12.37594      3.39457     -2.83713         0.007204     -0.018437     -0.024259
     -7.84137     -2.10261     -2.83713         0.015527     -0.007500      0.011869
     -3.30679      3.39457     -2.83713         0.016981     -0.011391      0.011538
     -7.84137      3.39457     -2.83713        -0.005676      0.006181      0.002486
    -12.37594      3.39457     -7.72239         0.020334     -0.008353      0.019986
     -7.84137      8.89174     -7.72239         0.036117     -0.016296      0.028105
     -3.30679      3.39457     -7.72239         0.006484      0.002935      0.026640
     -7.84137      3.39457     -7.72239         0.016285     -0.005352      0.016763
    -10.29694      2.10261     -2.04813        -0.033001      0.035308     -0.038165
    -14.83151      2.10261     -2.04813        -0.027660      0.017783     -0.027284
    -10.29694     -3.39457     -2.04813        -0.012531     -0.008269     -0.015665
     -5.76236      2.10261     -2.04813        -0.015812      0.003615     -0.017658
    -10.29694      2.10261     -6.93338        -0.017196      0.011041     -0.009003
    -14.83151      2.10261     -6.93338        -0.011808      0.005227     -0.008516
    -10.29694      7.59979     -6.93338        -0.002448     -0.001721      0.010844
     -5.76236      2.10261     -6.93338        -0.015611      0.006894     -0.008043
    -12.56423      0.64598     -2.83713        -0.004392      0.002790     -0.004276
     -8.02965      6.14315     -2.83713        -0.029964     -0.018438      0.016865
     -3.49507      0.64598     -2.83713        -0.008306     -0.027218      0.011515
     -8.02965      0.64598     -2.83713        -0.011404     -0.004785      0.009230
     -3.49507      6.14315     -7.72239        -0.016338     -0.001660      0.016882
     -8.02965      6.14315     -7.72239        -0.015497     -0.008476      0.017505
    -12.56423      6.14315     -7.72239        -0.034244     -0.020739      0.033220
     -8.02965      0.64598     -7.72239        -0.009668      0.009110      0.019932
    -10.10865      0.64598     -4.49075         0.004513      0.002651     -0.005233
    -14.64323      0.64598     -4.49075         0.011853     -0.002674     -0.012470
    -10.10865      6.14315     -4.49075         0.010331     -0.015501      0.004175
     -5.57408      0.64598     -4.49075         0.019980     -0.017869     -0.004439
    -10.10865      0.64598     -9.37601         0.015954      0.007066     -0.030783
     -5.57408      6.14315     -9.37601         0.016992     -0.003854     -0.019198
    -10.10865      6.14315     -9.37601         0.033102     -0.025507     -0.021300
    -14.64323      6.14315     -9.37601         0.004728     -0.007143     -0.005015
    -12.37594      2.10261     -0.39450        -0.012438     -0.018449     -0.011941
     -7.84137     -3.39457     -0.39450         0.000114      0.000023      0.000295
     -3.30679      2.10261     -0.39450         0.013779      0.005248      0.009923
     -7.84137      2.10261     -0.39450         0.019181      0.002148      0.008682
    -12.37594      2.10261     -5.27976         0.019012      0.014407      0.023699
     -7.84137      7.59979     -5.27976         0.016734      0.004220      0.019065
     -3.30679      2.10261     -5.27976         0.015714      0.000832      0.023639
     -7.84137      2.10261     -5.27976         0.016454      0.007648      0.018781
    -11.33644      3.72344     -1.23875        -0.032895     -0.173297      0.361982
     -6.80186     -1.78354     -1.22131        -0.001453      0.000852      0.012274
    -11.33644     -1.78354     -1.22131        -0.009198      0.019918      0.012271
     -6.80186      3.71363     -1.22131         0.004258      0.014770      0.019753
    -11.33644      3.71363     -6.10657        -0.001843      0.006275     -0.025587
    -15.87102      3.71363     -6.10657        -0.014711      0.008929     -0.022960
     -2.26729      3.71363     -6.10657         0.003696      0.009502     -0.023631
     -6.80186      3.71363     -6.10657         0.008740      0.001845     -0.010413
     -9.06915      4.53213     -3.66394         0.068805     -0.015193     -0.079866
    -13.60373      4.53213     -3.66394        -0.078115      0.037539     -0.049964
     -9.06915     -0.96505     -3.66394        -0.002216     -0.009632     -0.002278
     -4.53458      4.53213     -3.66394        -0.000256     -0.005059      0.000441
     -9.06915      4.53213     -8.54920        -0.005695      0.001093     -0.008235
    -13.60373      4.53213     -8.54920         0.000675      0.005739     -0.005692
     -9.06915     10.02931     -8.54920        -0.082146     -0.078145     -0.043957
     -4.53458      4.53213     -8.54920         0.027190     -0.025462     -0.015145
    -11.33644      1.78354     -3.66394         0.022367     -0.074642     -0.016933
    -15.87102      1.78354     -3.66394         0.006559     -0.006080      0.001990
     -2.26729      1.78354     -3.66394         0.002104      0.019505     -0.019674
     -6.80186      1.78354     -3.66394        -0.000108     -0.009686     -0.002940
    -11.33644      1.78354     -8.54920         0.001957     -0.013097     -0.001504
     -6.80186      7.28072     -8.54920        -0.007686     -0.000246     -0.001087
    -11.33644      7.28072     -8.54920         0.003573      0.067942     -0.096567
     -6.80186      1.78354     -8.54920         0.009147     -0.017070      0.001134
     -9.06915      0.96505     -1.22131        -0.009537      0.013517      0.028747
    -13.60373      0.96505     -1.22131         0.053615      0.048679      0.049783
     -9.06915     -4.53213     -1.22131         0.042500      0.050004      0.049693
     -4.53458      0.96505     -1.22131        -0.004915      0.011628      0.030156
     -9.06915      0.96505     -6.10657         0.002598     -0.002561     -0.014718
    -13.60373      0.96505     -6.10657        -0.001792     -0.000045     -0.008579
     -9.06915      6.46222     -6.10657        -0.004126      0.023637     -0.021836
     -4.53458      0.96505     -6.10657         0.005376      0.013250     -0.023575
 -----------------------------------------------------------------------------------
    total drift:                                0.000276     -0.001416      0.001001
```

## Frequencies at the wave vectors that the supercell holds, in THz

(0.250, −0.250, 0.500): 3.32 3.83 4.19 5.13 5.97 6.31 6.98 7.57 7.93 8.13 8.25 8.95 9.31 10.01 10.02 10.14 10.45 11.03 11.71 11.80 12.30 12.57 13.18 13.65 13.77 14.17 14.73 14.83 15.75 15.82 16.48 17.21 21.07 21.70 24.03 24.21

(0.500, 0.500, 0.000): 3.77 3.77 3.77 3.77 6.60 6.60 6.60 6.60 8.83 8.83 8.83 8.83 9.25 9.25 9.25 9.25 11.28 11.28 11.28 11.28 12.90 12.90 12.90 12.90 14.82 14.82 14.82 14.82 15.30 15.30 15.30 15.30 23.07 23.07 23.07 23.07

(0.000, 0.500, 0.000): 4.12 4.12 4.19 4.19 5.91 5.91 7.16 7.16 7.26 7.26 7.76 7.76 10.32 10.32 10.60 10.60 11.11 11.11 11.76 11.76 13.01 13.01 13.33 13.33 13.86 13.86 14.31 14.31 15.71 15.71 16.61 16.61 22.96 22.96 23.68 23.68

(0.500, 0.000, 0.000): 4.22 4.22 4.63 4.63 7.01 7.01 7.22 7.22 8.22 8.22 8.79 8.79 9.05 9.05 9.46 9.46 10.37 10.37 12.08 12.08 12.75 12.75 13.46 13.46 14.76 14.76 14.88 14.88 15.95 15.95 15.97 15.97 21.51 21.51 25.23 25.23

Further known sources of error: the phonons' missing dipole–dipole term.
